# A comparison of methods: KSe5Br3N4O3 (part 1 of 2)

The nominal charges in KSe5Br3N4O3 are K +1, Se +4, Br -1, N -3 and O -2.

VASP's OUTCAR for polymorph F1, relaxed in r2SCAN+D3(BJ)
  FREE ENERGIE OF THE ION-ELECTRON SYSTEM (eV)
  ---------------------------------------------------
  free  energy   TOTEN  =      -365.92229201 eV
  energy  without entropy=     -365.92229201  energy(sigma->0) =     -365.92229201
 Edisp (eV)   -2.41829
  in kB      -1.05731    -0.87238    -0.91080    -0.10218    -0.07997    -0.09628
  external pressure =       -0.95 kB  Pullay stress =        0.00 kB
 VOLUME and BASIS-vectors are now :
 -----------------------------------------------------------------------------
  energy-cutoff  :      600.00
  volume of cell :      828.59
      direct lattice vectors                 reciprocal lattice vectors
     7.602282983  0.001787984 -0.003945955     0.131546587  0.048512468  0.035762223
    -3.699482570 10.034395588 -0.003886407    -0.000009212  0.099664444  0.027412273
    -1.851383516 -2.988151915 10.863580972     0.000047778  0.000053276  0.092073475
  length of vectors
     7.602284218 10.694637965 11.418146273     0.144695890  0.103365537  0.092073503

VASP's OUTCAR for polymorph F1, relaxed in r2SCAN+D4
  FREE ENERGIE OF THE ION-ELECTRON SYSTEM (eV)
  ---------------------------------------------------
  free  energy   TOTEN  =      -365.57226518 eV
  energy  without entropy=     -365.57226518  energy(sigma->0) =     -365.57226518
  Edisp (eV):   -2.04084
  in kB      -1.07773    -0.83895    -0.99376    -0.10824    -0.07372    -0.08359
  external pressure =       -0.97 kB  Pullay stress =        0.00 kB
 VOLUME and BASIS-vectors are now :
 -----------------------------------------------------------------------------
  energy-cutoff  :      600.00
  volume of cell :      838.88
      direct lattice vectors                 reciprocal lattice vectors
     7.629044759  0.005022412 -0.010908716     0.131097411  0.048187770  0.035754125
    -3.708256337 10.087809217  0.000944537    -0.000026208  0.099117361  0.027305455
    -1.869084535 -3.003711222 10.901519382     0.000131186  0.000039632  0.091763745
  length of vectors
     7.629054211 10.747793297 11.461190294     0.144176800  0.102809726  0.091763847

VASP's OUTCAR for polymorph F1, relaxed in r2SCAN+rVV10
  FREE ENERGIE OF THE ION-ELECTRON SYSTEM (eV)
  ---------------------------------------------------
  free  energy   TOTEN  =      -357.16838750 eV
  energy  without entropy=     -357.16838750  energy(sigma->0) =     -357.16838750
  in kB      -1.01730    -0.90377    -0.96661    -0.05293    -0.00119     0.14403
  external pressure =       -0.96 kB  Pullay stress =        0.00 kB
 VOLUME and BASIS-vectors are now :
 -----------------------------------------------------------------------------
  energy-cutoff  :      600.00
  volume of cell :      814.92
      direct lattice vectors                 reciprocal lattice vectors
     7.568672929 -0.030900304  0.051411209     0.132070593  0.048280616  0.036816110
    -3.644897970  9.978064231 -0.009866719     0.000221829  0.100328208  0.027644137
    -1.922415535 -2.968605826 10.789316868    -0.000629115 -0.000138309  0.092534125
  length of vectors
     7.568910611 10.622953655 11.354191319     0.145358473  0.104067271  0.092536367

VASP's OUTCAR for polymorph S4, relaxed in r2SCAN+D3(BJ)
  FREE ENERGIE OF THE ION-ELECTRON SYSTEM (eV)
  ---------------------------------------------------
  free  energy   TOTEN  =      -365.90926624 eV
  energy  without entropy=     -365.90926624  energy(sigma->0) =     -365.90926624
 Edisp (eV)   -2.43254
  in kB      -1.04120    -0.96812    -1.00010    -0.02726     0.00063    -0.00589
  external pressure =       -1.00 kB  Pullay stress =        0.00 kB
 VOLUME and BASIS-vectors are now :
 -----------------------------------------------------------------------------
  energy-cutoff  :      600.00
  volume of cell :      822.37
      direct lattice vectors                 reciprocal lattice vectors
     7.914020618 -0.011819662  0.004664918     0.126336462 -0.014748880 -0.000792233
     1.120281342  9.595898034  0.004580915     0.000162831  0.104198024 -0.012232080
     0.216248515  1.270745579 10.827626577    -0.000054499 -0.000037729  0.092361860
  length of vectors
     7.914030819  9.661071904 10.904084329     0.127196929  0.104913672  0.092361884

VASP's OUTCAR for polymorph S4, relaxed in r2SCAN+D4
  FREE ENERGIE OF THE ION-ELECTRON SYSTEM (eV)
  ---------------------------------------------------
  free  energy   TOTEN  =      -365.53812287 eV
  energy  without entropy=     -365.53812287  energy(sigma->0) =     -365.53812287
  Edisp (eV):   -2.03878
  in kB      -1.07476    -1.01501    -0.96241     0.05600     0.01637    -0.00784
  external pressure =       -1.02 kB  Pullay stress =        0.00 kB
 VOLUME and BASIS-vectors are now :
 -----------------------------------------------------------------------------
  energy-cutoff  :      600.00
  volume of cell :      831.06
      direct lattice vectors                 reciprocal lattice vectors
     7.935410440 -0.007483604  0.005931243     0.126004088 -0.014779662 -0.000802224
     1.128594561  9.621380327  0.008450850     0.000107140  0.103933346 -0.012207858
     0.219237575  1.278293061 10.884854945    -0.000068744 -0.000072639  0.091880685
  length of vectors
     7.935416185  9.687350334 10.961850457     0.126870454  0.104647903  0.091880739

VASP's OUTCAR for polymorph S4, relaxed in r2SCAN+rVV10
  FREE ENERGIE OF THE ION-ELECTRON SYSTEM (eV)
  ---------------------------------------------------
  free  energy   TOTEN  =      -357.17024367 eV
  energy  without entropy=     -357.17024367  energy(sigma->0) =     -357.17024367
  in kB      -0.84300    -0.84907    -0.90976    -0.04022    -0.00445    -0.00915
  external pressure =       -0.87 kB  Pullay stress =        0.00 kB
 VOLUME and BASIS-vectors are now :
 -----------------------------------------------------------------------------
  energy-cutoff  :      600.00
  volume of cell :      807.69
      direct lattice vectors                 reciprocal lattice vectors
     7.884830430  0.034204195  0.040211804     0.126888701 -0.014478931 -0.000016117
     1.089229206  9.545695870 -0.036990328    -0.000389335  0.104754228 -0.012762175
     0.150609989  1.307951916 10.731310198    -0.000476813  0.000415338  0.093141336
  length of vectors
     7.885007155  9.607710352 10.811773219     0.127712106  0.105529488  0.093143483

VASP's OUTCAR for polymorph S20, relaxed in r2SCAN+D3(BJ)
  FREE ENERGIE OF THE ION-ELECTRON SYSTEM (eV)
  ---------------------------------------------------
  free  energy   TOTEN  =      -731.78735755 eV
  energy  without entropy=     -731.78735755  energy(sigma->0) =     -731.78735755
 Edisp (eV)   -4.79894
  in kB      -0.42065    -0.49102    -0.43998     0.10883     0.01598    -0.01417
  external pressure =       -0.45 kB  Pullay stress =        0.00 kB
 VOLUME and BASIS-vectors are now :
 -----------------------------------------------------------------------------
  energy-cutoff  :      600.00
  volume of cell :     1663.97
      direct lattice vectors                 reciprocal lattice vectors
     9.861818799 -0.007220507  0.012458107     0.101377380  0.016682198  0.028503418
    -2.121533725 12.907607536 -0.008831521     0.000008167  0.077501344  0.038453813
    -2.608374783 -6.486353511 13.073408858    -0.000096601  0.000036458  0.076489959
  length of vectors
     9.861829311 13.080799504 14.825330352     0.106621357  0.086516785  0.076490029

VASP's OUTCAR for polymorph S20, relaxed in r2SCAN+D4
  FREE ENERGIE OF THE ION-ELECTRON SYSTEM (eV)
  ---------------------------------------------------
  free  energy   TOTEN  =      -731.06295809 eV
  energy  without entropy=     -731.06295809  energy(sigma->0) =     -731.06295809
  Edisp (eV):   -4.01750
  in kB      -0.86263    -0.97743    -0.79835     0.05772     0.01429     0.07356
  external pressure =       -0.88 kB  Pullay stress =        0.00 kB
 VOLUME and BASIS-vectors are now :
 -----------------------------------------------------------------------------
  energy-cutoff  :      600.00
  volume of cell :     1684.97
      direct lattice vectors                 reciprocal lattice vectors
     9.884313632 -0.002807253  0.004002592     0.101163585  0.016560464  0.028452494
    -2.120581765 12.974227928 -0.011724137     0.000006396  0.077111522  0.038288226
    -2.628465726 -6.526228324 13.144098525    -0.000030800  0.000063738  0.076105258
  length of vectors
     9.884314841 13.146390943 14.908648974     0.106385452  0.086093990  0.076105291

VASP's OUTCAR for polymorph S20, relaxed in r2SCAN+rVV10
  FREE ENERGIE OF THE ION-ELECTRON SYSTEM (eV)
  ---------------------------------------------------
  free  energy   TOTEN  =      -714.27543633 eV
  energy  without entropy=     -714.27543633  energy(sigma->0) =     -714.27543633
  in kB      -0.72530    -0.79756    -0.71525     0.06731    -0.00823     0.07242
  external pressure =       -0.75 kB  Pullay stress =        0.00 kB
 VOLUME and BASIS-vectors are now :
 -----------------------------------------------------------------------------
  energy-cutoff  :      600.00
  volume of cell :     1634.97
      direct lattice vectors                 reciprocal lattice vectors
     9.811494037  0.066429467 -0.006591294     0.101822573  0.017427345  0.028713874
    -2.188173556 12.812782441 -0.016971594    -0.000502290  0.078012342  0.038550590
    -2.563966680 -6.441369547 13.001577263     0.000050964  0.000110668  0.076978624
  length of vectors
     9.811721131 12.998299328 14.734523342     0.107219566  0.087019111  0.076978720

VASP's OUTCAR for polymorph S3, relaxed in r2SCAN+D3(BJ)
  FREE ENERGIE OF THE ION-ELECTRON SYSTEM (eV)
  ---------------------------------------------------
  free  energy   TOTEN  =      -365.92154091 eV
  energy  without entropy=     -365.92154091  energy(sigma->0) =     -365.92154091
 Edisp (eV)   -2.39407
  in kB      -1.04950    -0.89765    -0.67370     0.06477    -0.03770     0.15045
  external pressure =       -0.87 kB  Pullay stress =        0.00 kB
 VOLUME and BASIS-vectors are now :
 -----------------------------------------------------------------------------
  energy-cutoff  :      600.00
  volume of cell :      835.50
      direct lattice vectors                 reciprocal lattice vectors
     7.038162187  0.003954186 -0.005018864     0.142084849 -0.023500322 -0.015284714
     1.777804758 10.750485324 -0.002665734    -0.000071673  0.093024159 -0.027219003
     1.722383634  3.232130533 11.041652913     0.000064566  0.000011777  0.090552632
  length of vectors
     7.038165087 10.896491709 11.633201289     0.144824003  0.096924576  0.090552655

VASP's OUTCAR for polymorph S3, relaxed in r2SCAN+D4
  FREE ENERGIE OF THE ION-ELECTRON SYSTEM (eV)
  ---------------------------------------------------
  free  energy   TOTEN  =      -365.55555899 eV
  energy  without entropy=     -365.55555899  energy(sigma->0) =     -365.55555899
  Edisp (eV):   -2.00518
  in kB      -1.23203    -0.99484    -0.77102     0.05742    -0.04543     0.06460
  external pressure =       -1.00 kB  Pullay stress =        0.00 kB
 VOLUME and BASIS-vectors are now :
 -----------------------------------------------------------------------------
  energy-cutoff  :      600.00
  volume of cell :      844.25
      direct lattice vectors                 reciprocal lattice vectors
     7.060573039  0.006506197 -0.002066203     0.141648708 -0.023464975 -0.015303323
     1.787336077 10.793555684 -0.006317058    -0.000093301  0.092647470 -0.027091518
     1.733682323  3.240999507 11.077587047     0.000026367  0.000048456  0.090254063
  length of vectors
     7.060576339 10.940541781 11.671446653     0.144392359  0.096527264  0.090254080

VASP's OUTCAR for polymorph S3, relaxed in r2SCAN+rVV10
  FREE ENERGIE OF THE ION-ELECTRON SYSTEM (eV)
  ---------------------------------------------------
  free  energy   TOTEN  =      -357.16797301 eV
  energy  without entropy=     -357.16797301  energy(sigma->0) =     -357.16797301
  in kB      -1.27762    -1.01399    -0.77418     0.01906     0.01884     0.07690
  external pressure =       -1.02 kB  Pullay stress =        0.00 kB
 VOLUME and BASIS-vectors are now :
 -----------------------------------------------------------------------------
  energy-cutoff  :      600.00
  volume of cell :      823.27
      direct lattice vectors                 reciprocal lattice vectors
     7.012318430  0.001431894  0.005390571     0.142622880 -0.023436864 -0.015488121
     1.763043273 10.687991947  0.061808456     0.000001501  0.093717950 -0.026846564
     1.712984265  3.152217773 11.004088401    -0.000069875 -0.000514920  0.091033696
  length of vectors
     7.012320648 10.832604199 11.574141589     0.145363181  0.097487395  0.091035179

VASP's OUTCAR for polymorph S44, relaxed in r2SCAN+D3(BJ)
  FREE ENERGIE OF THE ION-ELECTRON SYSTEM (eV)
  ---------------------------------------------------
  free  energy   TOTEN  =      -365.89432440 eV
  energy  without entropy=     -365.89432440  energy(sigma->0) =     -365.89432440
 Edisp (eV)   -2.41753
  in kB      -0.04104    -0.77520    -0.53874     0.01139    -0.14973    -0.18805
  external pressure =       -0.45 kB  Pullay stress =        0.00 kB
 VOLUME and BASIS-vectors are now :
 -----------------------------------------------------------------------------
  energy-cutoff  :      600.00
  volume of cell :      834.05
      direct lattice vectors                 reciprocal lattice vectors
     6.669446493  0.006791199  0.004071519     0.149992376 -0.049006668 -0.008180933
     3.184360008  9.745331822  0.005314991    -0.000089063  0.102656153 -0.025337018
     1.736086919  3.170310116 12.838812224    -0.000047530 -0.000026956  0.077901908
  length of vectors
     6.669451193 10.252398218 13.337914505     0.158007259  0.105736740  0.077901928

VASP's OUTCAR for polymorph S44, relaxed in r2SCAN+D4
  FREE ENERGIE OF THE ION-ELECTRON SYSTEM (eV)
  ---------------------------------------------------
  free  energy   TOTEN  =      -365.53027194 eV
  energy  without entropy=     -365.53027194  energy(sigma->0) =     -365.53027194
  Edisp (eV):   -2.02232
  in kB      -0.40003    -1.02614    -0.77529     0.02287    -0.10240    -0.12332
  external pressure =       -0.73 kB  Pullay stress =        0.00 kB
 VOLUME and BASIS-vectors are now :
 -----------------------------------------------------------------------------
  energy-cutoff  :      600.00
  volume of cell :      846.22
      direct lattice vectors                 reciprocal lattice vectors
     6.695376103  0.009029794  0.009496786     0.149434279 -0.048783319 -0.008234340
     3.199970143  9.800041169  0.012957879    -0.000101879  0.102107053 -0.025260184
     1.754259710  3.194959190 12.907631715    -0.000109844 -0.000066612  0.077504963
  length of vectors
     6.695388928 10.309257186 13.412387850     0.157410992  0.105185254  0.077505069

VASP's OUTCAR for polymorph S44, relaxed in r2SCAN+rVV10
  FREE ENERGIE OF THE ION-ELECTRON SYSTEM (eV)
  ---------------------------------------------------
  free  energy   TOTEN  =      -357.13880882 eV
  energy  without entropy=     -357.13880882  energy(sigma->0) =     -357.13880882
  in kB      -0.36970    -1.21873    -0.96556    -0.07475    -0.05794    -0.14670
  external pressure =       -0.85 kB  Pullay stress =        0.00 kB
 VOLUME and BASIS-vectors are now :
 -----------------------------------------------------------------------------
  energy-cutoff  :      600.00
  volume of cell :      820.50
      direct lattice vectors                 reciprocal lattice vectors
     6.641988278 -0.005965901 -0.033824535     0.150468705 -0.049251514 -0.008715429
     3.169864175  9.694835098 -0.059658807    -0.000039685  0.103000933 -0.025959951
     1.785633453  3.205303741 12.714909042     0.000400095  0.000352264  0.078502840
  length of vectors
     6.642077083 10.200069884 13.233720975     0.158563872  0.106221998  0.078504649

VASP's OUTCAR for polymorph S46, relaxed in r2SCAN+D3(BJ)
  FREE ENERGIE OF THE ION-ELECTRON SYSTEM (eV)
  ---------------------------------------------------
  free  energy   TOTEN  =      -731.53869041 eV
  energy  without entropy=     -731.53869041  energy(sigma->0) =     -731.53869041
 Edisp (eV)   -4.71271
  in kB      -0.65969    -0.66716    -0.90020     0.12570     0.09563     0.01787
  external pressure =       -0.74 kB  Pullay stress =        0.00 kB
 VOLUME and BASIS-vectors are now :
 -----------------------------------------------------------------------------
  energy-cutoff  :      600.00
  volume of cell :     1690.42
      direct lattice vectors                 reciprocal lattice vectors
    11.436603653  0.021818973  0.038256867     0.087527962 -0.020282214 -0.015162434
     2.675689733 11.521090227  0.034588970    -0.000117388  0.086867989 -0.014450891
     2.721955436  2.141145978 12.848862860    -0.000260294 -0.000173458  0.077911946
  length of vectors
    11.436688453 11.827765298 13.307397352     0.091117570  0.088061850  0.077912574

VASP's OUTCAR for polymorph S46, relaxed in r2SCAN+D4
  FREE ENERGIE OF THE ION-ELECTRON SYSTEM (eV)
  ---------------------------------------------------
  free  energy   TOTEN  =      -730.87702398 eV
  energy  without entropy=     -730.87702398  energy(sigma->0) =     -730.87702398
  Edisp (eV):   -3.99199
  in kB      -0.89819    -0.79501    -1.00180     0.07173     0.03203     0.04372
  external pressure =       -0.90 kB  Pullay stress =        0.00 kB
 VOLUME and BASIS-vectors are now :
 -----------------------------------------------------------------------------
  energy-cutoff  :      600.00
  volume of cell :     1712.33
      direct lattice vectors                 reciprocal lattice vectors
    11.446456300  0.071116665  0.054258989     0.087562141 -0.020443436 -0.015155981
     2.727771756 11.626257502  0.077123562    -0.000466085  0.086218943 -0.014681141
     2.751477084  2.213311123 12.910912545    -0.000365202 -0.000429115  0.077605251
  length of vectors
    11.446805819 11.942217144 13.385104969     0.091185340  0.087461187  0.077607297

VASP's OUTCAR for polymorph S46, relaxed in r2SCAN+rVV10
  FREE ENERGIE OF THE ION-ELECTRON SYSTEM (eV)
  ---------------------------------------------------
  free  energy   TOTEN  =      -714.00464993 eV
  energy  without entropy=     -714.00464993  energy(sigma->0) =     -714.00464993
  in kB      -0.58111    -0.81082    -0.96332     0.21724     0.09384     0.06196
  external pressure =       -0.79 kB  Pullay stress =        0.00 kB
 VOLUME and BASIS-vectors are now :
 -----------------------------------------------------------------------------
  energy-cutoff  :      600.00
  volume of cell :     1660.20
      direct lattice vectors                 reciprocal lattice vectors
    11.325272896 -0.007572535 -0.044640316     0.088224237 -0.020340668 -0.015286757
     2.635470937 11.438059007 -0.009508083     0.000002189  0.087415052 -0.014273246
     2.700507734  2.090539779 12.803713255     0.000307597 -0.000006003  0.078038446
  length of vectors
    11.325363406 11.737759212 13.251346033     0.091820171  0.088572664  0.078039052

VASP's OUTCAR for polymorph S1, relaxed in r2SCAN+D3(BJ)
  FREE ENERGIE OF THE ION-ELECTRON SYSTEM (eV)
  ---------------------------------------------------
  free  energy   TOTEN  =      -731.87728134 eV
  energy  without entropy=     -731.87728134  energy(sigma->0) =     -731.87728134
 Edisp (eV)   -4.95489
  in kB      -1.48091    -1.41279    -1.36063     0.04325     0.03109    -0.00711
  external pressure =       -1.42 kB  Pullay stress =        0.00 kB
 VOLUME and BASIS-vectors are now :
 -----------------------------------------------------------------------------
  energy-cutoff  :      600.00
  volume of cell :     1613.52
      direct lattice vectors                 reciprocal lattice vectors
     7.766874557  0.008806910 -0.006588169     0.128798331 -0.043908848 -0.003980067
     3.605627685 10.577228059 -0.008812814    -0.000120438  0.094570815 -0.015566122
     1.710153239  3.235707725 19.645069061     0.000043140  0.000027699  0.050895041
  length of vectors
     7.766882344 11.174899645 19.983072011     0.136135366  0.095843402  0.050895067

VASP's OUTCAR for polymorph S1, relaxed in r2SCAN+D4
  FREE ENERGIE OF THE ION-ELECTRON SYSTEM (eV)
  ---------------------------------------------------
  free  energy   TOTEN  =      -731.11096774 eV
  energy  without entropy=     -731.11096774  energy(sigma->0) =     -731.11096774
  Edisp (eV):   -4.05090
  in kB      -3.41808    -3.62766    -3.41872    -0.04027    -0.02901     0.00593
  external pressure =       -3.49 kB  Pullay stress =        0.00 kB
 VOLUME and BASIS-vectors are now :
 -----------------------------------------------------------------------------
  energy-cutoff  :      600.00
  volume of cell :     1689.09
      direct lattice vectors                 reciprocal lattice vectors
     7.915151505  0.019776995 -0.000188603     0.126449268 -0.043782272 -0.004059224
     3.689164945 10.656591202 -0.019109986    -0.000234964  0.093892820 -0.015145089
     1.763777322  3.236359859 20.036628441     0.000000966  0.000089138  0.049894113
  length of vectors
     7.915176214 11.277111298 20.372810676     0.133875995  0.095106732  0.049894193

VASP's OUTCAR for polymorph S1, relaxed in r2SCAN+rVV10
  FREE ENERGIE OF THE ION-ELECTRON SYSTEM (eV)
  ---------------------------------------------------
  free  energy   TOTEN  =      -714.43234110 eV
  energy  without entropy=     -714.43234110  energy(sigma->0) =     -714.43234110
  in kB      -1.14924    -1.03744    -1.11259     0.05715     0.01486    -0.03460
  external pressure =       -1.10 kB  Pullay stress =        0.00 kB
 VOLUME and BASIS-vectors are now :
 -----------------------------------------------------------------------------
  energy-cutoff  :      600.00
  volume of cell :     1584.26
      direct lattice vectors                 reciprocal lattice vectors
     7.726591331 -0.041709685  0.044999447     0.129202310 -0.044678942 -0.003488789
     3.631570713 10.497412093  0.055625087     0.000603389  0.095134567 -0.015424746
     1.617635553  3.153960796 19.515833000    -0.000299633 -0.000168137  0.051292456
  length of vectors
     7.726834943 11.107972841 19.835119136     0.136753853  0.096378798  0.051293606

VASP's OUTCAR for polymorph S2, relaxed in r2SCAN+D3(BJ)
  FREE ENERGIE OF THE ION-ELECTRON SYSTEM (eV)
  ---------------------------------------------------
  free  energy   TOTEN  =      -731.93835035 eV
  energy  without entropy=     -731.93835035  energy(sigma->0) =     -731.93835035
 Edisp (eV)   -4.81384
  in kB      -1.07947    -1.00272    -1.00678     0.11809     0.14642     0.05120
  external pressure =       -1.03 kB  Pullay stress =        0.00 kB
 VOLUME and BASIS-vectors are now :
 -----------------------------------------------------------------------------
  energy-cutoff  :      600.00
  volume of cell :     1660.66
      direct lattice vectors                 reciprocal lattice vectors
    10.060796434  0.008217579 -0.000378637     0.099387370  0.011126740  0.019904065
    -1.524382483 13.615842320  0.000222770    -0.000058402  0.073436633  0.041991388
    -1.651462982 -6.932562399 12.121713847     0.000003106 -0.000001002  0.082496435
  length of vectors
    10.060799797 13.700908878 14.061425887     0.101969728  0.084594440  0.082496435

VASP's OUTCAR for polymorph S2, relaxed in r2SCAN+D4
  FREE ENERGIE OF THE ION-ELECTRON SYSTEM (eV)
  ---------------------------------------------------
  free  energy   TOTEN  =      -731.20198649 eV
  energy  without entropy=     -731.20198649  energy(sigma->0) =     -731.20198649
  Edisp (eV):   -4.03414
  in kB      -1.17159    -1.04150    -1.02999     0.12609     0.15542     0.07129
  external pressure =       -1.08 kB  Pullay stress =        0.00 kB
 VOLUME and BASIS-vectors are now :
 -----------------------------------------------------------------------------
  energy-cutoff  :      600.00
  volume of cell :     1677.25
      direct lattice vectors                 reciprocal lattice vectors
    10.104837448  0.010966684  0.005597016     0.098939539  0.011064250  0.019779141
    -1.527378347 13.649047966  0.005137987    -0.000102654  0.073237950  0.041830146
    -1.653370873 -6.944953738 12.155454803    -0.000045514 -0.000036052  0.082240804
  length of vectors
    10.104844949 13.734242658 14.096847135     0.101502041  0.084341976  0.082240824

VASP's OUTCAR for polymorph S2, relaxed in r2SCAN+rVV10
  FREE ENERGIE OF THE ION-ELECTRON SYSTEM (eV)
  ---------------------------------------------------
  free  energy   TOTEN  =      -714.45457307 eV
  energy  without entropy=     -714.45457307  energy(sigma->0) =     -714.45457307
  in kB      -0.95586    -1.04483    -0.90493     0.00641    -0.01058    -0.03022
  external pressure =       -0.97 kB  Pullay stress =        0.00 kB
 VOLUME and BASIS-vectors are now :
 -----------------------------------------------------------------------------
  energy-cutoff  :      600.00
  volume of cell :     1634.11
      direct lattice vectors                 reciprocal lattice vectors
    10.006432400 -0.001167035  0.009684219     0.099917539  0.011229870  0.020136425
    -1.525648814 13.561875160  0.007001212    -0.000032358  0.073710630  0.042317356
    -1.648903195 -6.910501892 12.035820271    -0.000080376 -0.000051913  0.083044504
  length of vectors
    10.006437154 13.647421412 13.976225805     0.102543163  0.084994215  0.083044559

VASP's OUTCAR for polymorph S68, relaxed in r2SCAN+D3(BJ)
  FREE ENERGIE OF THE ION-ELECTRON SYSTEM (eV)
  ---------------------------------------------------
  free  energy   TOTEN  =      -365.86549239 eV
  energy  without entropy=     -365.86549239  energy(sigma->0) =     -365.86549239
 Edisp (eV)   -2.41041
  in kB      -0.78280    -1.56728    -1.14171     0.00475    -0.04798    -0.12123
  external pressure =       -1.16 kB  Pullay stress =        0.00 kB
 VOLUME and BASIS-vectors are now :
 -----------------------------------------------------------------------------
  energy-cutoff  :      600.00
  volume of cell :      838.12
      direct lattice vectors                 reciprocal lattice vectors
     6.680464865  0.003508983  0.003134626     0.149721549 -0.050778469 -0.010006357
     3.296155718  9.719091720 -0.001504940    -0.000041042  0.102899900 -0.027720058
     2.042684767  3.478766774 12.910539905    -0.000036357  0.000024324  0.077455293
  length of vectors
     6.680466522 10.262815824 13.526138398     0.158414401  0.106568254  0.077455305

VASP's OUTCAR for polymorph S68, relaxed in r2SCAN+D4
  FREE ENERGIE OF THE ION-ELECTRON SYSTEM (eV)
  ---------------------------------------------------
  free  energy   TOTEN  =      -365.52275597 eV
  energy  without entropy=     -365.52275597  energy(sigma->0) =     -365.52275597
  Edisp (eV):   -2.04782
  in kB      -0.45649    -1.11643    -0.90456    -0.05591    -0.05157    -0.06707
  external pressure =       -0.83 kB  Pullay stress =        0.00 kB
 VOLUME and BASIS-vectors are now :
 -----------------------------------------------------------------------------
  energy-cutoff  :      600.00
  volume of cell :      845.69
      direct lattice vectors                 reciprocal lattice vectors
     6.693988794  0.007139504  0.009072626     0.149455448 -0.050673145 -0.010064397
     3.308097156  9.755124404  0.008973330    -0.000071838  0.102560070 -0.027703606
     2.060119799  3.502135867 12.959731637    -0.000104578 -0.000035538  0.077188319
  length of vectors
     6.693998750 10.300778585 13.581741174     0.158132826  0.106235883  0.077188398

VASP's OUTCAR for polymorph S68, relaxed in r2SCAN+rVV10
  FREE ENERGIE OF THE ION-ELECTRON SYSTEM (eV)
  ---------------------------------------------------
  free  energy   TOTEN  =      -357.10404165 eV
  energy  without entropy=     -357.10404165  energy(sigma->0) =     -357.10404165
  in kB      -0.31819    -1.20786    -0.95060    -0.05793    -0.01796    -0.16568
  external pressure =       -0.83 kB  Pullay stress =        0.00 kB
 VOLUME and BASIS-vectors are now :
 -----------------------------------------------------------------------------
  energy-cutoff  :      600.00
  volume of cell :      822.46
      direct lattice vectors                 reciprocal lattice vectors
     6.649336014  0.000581427 -0.021984576     0.150361079 -0.050963375 -0.010384225
     3.274794978  9.668907536 -0.034519198    -0.000102476  0.103358114 -0.028260940
     2.067308305  3.495792152 12.777587250     0.000258428  0.000191541  0.078167822
  length of vectors
     6.649372383 10.208488951 13.407500226     0.159102331  0.107152186  0.078168484

VASP's OUTCAR for polymorph S7, relaxed in r2SCAN+D3(BJ)
  FREE ENERGIE OF THE ION-ELECTRON SYSTEM (eV)
  ---------------------------------------------------
  free  energy   TOTEN  =      -731.78292763 eV
  energy  without entropy=     -731.78292763  energy(sigma->0) =     -731.78292763
 Edisp (eV)   -4.91461
  in kB      -0.84052    -0.84597    -0.99102     0.03062     0.01459    -0.02094
  external pressure =       -0.89 kB  Pullay stress =        0.00 kB
 VOLUME and BASIS-vectors are now :
 -----------------------------------------------------------------------------
  energy-cutoff  :      600.00
  volume of cell :     1626.40
      direct lattice vectors                 reciprocal lattice vectors
     7.921506861 -0.002958445 -0.008575640     0.126218258 -0.041870024 -0.004352940
     3.490439966 10.522419805 -0.003840992     0.000021919  0.095023328 -0.012534458
     1.526297748  2.572943148 19.508069494     0.000055489  0.000000304  0.051256457
  length of vectors
     7.921512056 11.086230399 19.736119087     0.133052981  0.095846471  0.051256487

VASP's OUTCAR for polymorph S7, relaxed in r2SCAN+D4
  FREE ENERGIE OF THE ION-ELECTRON SYSTEM (eV)
  ---------------------------------------------------
  free  energy   TOTEN  =      -731.07015716 eV
  energy  without entropy=     -731.07015716  energy(sigma->0) =     -731.07015716
  Edisp (eV):   -4.23349
  in kB       0.46178     0.35489     0.45321    -0.08824     0.01730     0.03444
  external pressure =        0.42 kB  Pullay stress =        0.00 kB
 VOLUME and BASIS-vectors are now :
 -----------------------------------------------------------------------------
  energy-cutoff  :      600.00
  volume of cell :     1617.30
      direct lattice vectors                 reciprocal lattice vectors
     7.918523913 -0.002211741 -0.000441619     0.126274176 -0.042023968 -0.004464707
     3.490118481 10.486491291  0.006240095     0.000025932  0.095359658 -0.012615728
     1.546002872  2.576237623 19.476420600     0.000002855 -0.000031505  0.051348077
  length of vectors
     7.918524234 11.052034453 19.706803002     0.133158233  0.096190548  0.051348087

VASP's OUTCAR for polymorph S7, relaxed in r2SCAN+rVV10
  FREE ENERGIE OF THE ION-ELECTRON SYSTEM (eV)
  ---------------------------------------------------
  free  energy   TOTEN  =      -714.31308052 eV
  energy  without entropy=     -714.31308052  energy(sigma->0) =     -714.31308052
  in kB      -0.91245    -1.11181    -1.21959     0.00400     0.05323    -0.01280
  external pressure =       -1.08 kB  Pullay stress =        0.00 kB
 VOLUME and BASIS-vectors are now :
 -----------------------------------------------------------------------------
  energy-cutoff  :      600.00
  volume of cell :     1603.29
      direct lattice vectors                 reciprocal lattice vectors
     7.875871942 -0.037089301  0.005263583     0.126772174 -0.042654144 -0.004449541
     3.523636025 10.471775278  0.007728046     0.000457414  0.095350140 -0.012550889
     1.538533406  2.547732990 19.411408824    -0.000034558 -0.000026395  0.051522299
  length of vectors
     7.875961031 11.048717031 19.638248928     0.133829588  0.096173713  0.051522318

VASP's OUTCAR for polymorph S5, relaxed in r2SCAN+D3(BJ)
  FREE ENERGIE OF THE ION-ELECTRON SYSTEM (eV)
  ---------------------------------------------------
  free  energy   TOTEN  =      -365.93102296 eV
  energy  without entropy=     -365.93102296  energy(sigma->0) =     -365.93102296
 Edisp (eV)   -2.44705
  in kB      -1.08466    -0.78699    -0.89881     0.11865    -0.08987     0.04437
  external pressure =       -0.92 kB  Pullay stress =        0.00 kB
 VOLUME and BASIS-vectors are now :
 -----------------------------------------------------------------------------
  energy-cutoff  :      600.00
  volume of cell :      816.28
      direct lattice vectors                 reciprocal lattice vectors
     7.179337668 -0.003672879  0.015086170     0.139315207 -0.042290819 -0.022951207
     3.229502725 10.643620607 -0.009088343     0.000105942  0.093897317 -0.027556127
     2.710409776  3.131716516 10.681723294    -0.000196670  0.000139620  0.093626822
  length of vectors
     7.179354458 11.122788772 11.456578111     0.147390632  0.097857333  0.093627133

VASP's OUTCAR for polymorph S5, relaxed in r2SCAN+D4
  FREE ENERGIE OF THE ION-ELECTRON SYSTEM (eV)
  ---------------------------------------------------
  free  energy   TOTEN  =      -365.56110907 eV
  energy  without entropy=     -365.56110907  energy(sigma->0) =     -365.56110907
  Edisp (eV):   -2.05196
  in kB      -1.07220    -0.80144    -0.90805     0.09601    -0.07533     0.05536
  external pressure =       -0.93 kB  Pullay stress =        0.00 kB
 VOLUME and BASIS-vectors are now :
 -----------------------------------------------------------------------------
  energy-cutoff  :      600.00
  volume of cell :      826.23
      direct lattice vectors                 reciprocal lattice vectors
     7.205381075  0.000564848  0.014278209     0.138833738 -0.042231237 -0.022841288
     3.247510285 10.683795918 -0.014269347     0.000046922  0.093548861 -0.027379455
     2.720819797  3.139782032 10.732525259    -0.000184638  0.000180560  0.093168702
  length of vectors
     7.205395244 11.166468639 11.508613731     0.146901357  0.097473207  0.093169060
